# Excerpts of the magnetic runs: VCo5F20 (part 1 of 5)

The nominal charges in VCo5F20 are V +5, Co +3 and F -1.

Starting structure, polymorph S1, as r²SCAN+rVV10 relaxed it
atoms  volume (Å³ an atom)
52     12.972

Our DFT code, linear response in r²SCAN+U, polymorph S1, in a first state, with U in = Co 4.0 eV, cell repeated 1×1×1
Crystal: 52 atoms, lattice volume = 674.566 Å³
Co (atom 42 and its equivalents): n₀ = 6.6176, χ₀ = -0.1652 eV⁻¹, χ = -0.0937 eV⁻¹, U = 4.617 eV
Co (atom 43 and its equivalents): n₀ = 6.6167, χ₀ = -0.1644 eV⁻¹, χ = -0.0931 eV⁻¹, U = 4.664 eV
Co (atom 44 and its equivalents): n₀ = 6.6945, χ₀ = -0.1866 eV⁻¹, χ = -0.0943 eV⁻¹, U = 5.242 eV
Co (atom 45 and its equivalents): n₀ = 6.6411, χ₀ = -0.1666 eV⁻¹, χ = -0.0937 eV⁻¹, U = 4.664 eV
Co (atom 46 and its equivalents): n₀ = 6.6169, χ₀ = -0.1653 eV⁻¹, χ = -0.0933 eV⁻¹, U = 4.669 eV
Co (atom 47 and its equivalents): n₀ = 6.6422, χ₀ = -0.1665 eV⁻¹, χ = -0.0937 eV⁻¹, U = 4.669 eV
Co (atom 48 and its equivalents): n₀ = 6.6140, χ₀ = -0.1612 eV⁻¹, χ = -0.0923 eV⁻¹, U = 4.636 eV
Co (atom 49 and its equivalents): n₀ = 6.6932, χ₀ = -0.1853 eV⁻¹, χ = -0.0940 eV⁻¹, U = 5.241 eV
(the other sites' lines are left out, though they count in each element's mean)

Our DFT code, linear response in r²SCAN+U, polymorph S1, in the lowest state of the search below, with U in = Co 4.76 eV, cell repeated 1×1×1
Crystal: 52 atoms, lattice volume = 674.566 Å³
Co (atom 42 and its equivalents): n₀ = 6.5946, χ₀ = -0.1558 eV⁻¹, χ = -0.0911 eV⁻¹, U = 4.552 eV
Co (atom 43 and its equivalents): n₀ = 6.5945, χ₀ = -0.1552 eV⁻¹, χ = -0.0905 eV⁻¹, U = 4.605 eV
Co (atom 44 and its equivalents): n₀ = 6.6728, χ₀ = -0.1782 eV⁻¹, χ = -0.0923 eV⁻¹, U = 5.223 eV
Co (atom 45 and its equivalents): n₀ = 6.6195, χ₀ = -0.1576 eV⁻¹, χ = -0.0913 eV⁻¹, U = 4.610 eV
Co (atom 46 and its equivalents): n₀ = 6.5947, χ₀ = -0.1560 eV⁻¹, χ = -0.0907 eV⁻¹, U = 4.611 eV
Co (atom 47 and its equivalents): n₀ = 6.6207, χ₀ = -0.1576 eV⁻¹, χ = -0.0912 eV⁻¹, U = 4.616 eV
Co (atom 48 and its equivalents): n₀ = 6.5922, χ₀ = -0.1524 eV⁻¹, χ = -0.0897 eV⁻¹, U = 4.578 eV
Co (atom 49 and its equivalents): n₀ = 6.6716, χ₀ = -0.1769 eV⁻¹, χ = -0.0920 eV⁻¹, U = 5.220 eV
(the other sites' lines are left out, though they count in each element's mean)

U by element, polymorph S1. The U used comes from the state before the last search, as the mean over that element's sites, and the last column is how far it moves when recalculated in that search's lowest state
element  U used (eV)  from             change (eV)
Co       4.76         linear response  -0.05

Occupation-matrix control in r²SCAN+U, polymorph S1, Co with 6 electrons: 9 of 9 starts converged (the shell has 5 high-spin fillings), and the lowest 9 are listed
start                         above lowest (eV an ion)  gap (eV)  moments (μB)
↑ z2 xz yz x2-y2 xy, ↓ yz     0.0000                    1.87      F |m| 0.00 to 0.31 Co |m| 3.02 to 3.21
↑ z2 xz yz x2-y2 xy, ↓ xz     0.0000                    1.87      F |m| 0.00 to 0.31 Co |m| 3.02 to 3.21
↑ z2 xz yz x2-y2 xy, ↓ x2-y2  0.0000                    1.87      F |m| 0.00 to 0.31 Co |m| 3.02 to 3.21
↑ z2 xz yz x2-y2 xy, ↓ z2     0.0000                    1.87      F |m| 0.00 to 0.31 Co |m| 3.02 to 3.21
↑ z2 xz yz x2-y2 xy, ↓ xy     0.0449                    1.15      F |m| 0.00 to 0.31 Co |m| 3.02 to 3.21
↑ yz x2-y2 xy, ↓ yz x2-y2 xy  0.6645                    0.74      F |m| 0.00 to 0.15 Co |m| 0.00 to 1.90
↑ xz yz x2-y2 xy, ↓ xz yz     0.6852                    0.24      F |m| 0.00 to 0.17 Co |m| 1.86 to 1.97
↑ xz yz x2-y2 xy, ↓ yz xy     0.6855                    0.24      F |m| 0.00 to 0.17 Co |m| 1.86 to 1.97
↑ xz yz xy, ↓ xz yz xy        1.0534                    1.61      Co |m| 0.00 to 0.00

Our DFT code, U-ramping in r²SCAN+U, polymorph S1 (some columns)
ramp step   1: up U = 0.0000 eV  F+E_penalty+E_count = -89541.82244665 eV  (n_scf = 77, accepted)
ramp step   2: up U = 0.2500 eV  F+E_penalty+E_count = -89540.94385101 eV  (n_scf = 41, accepted)
ramp step   3: up U = 0.5000 eV  F+E_penalty+E_count = -89540.08495308 eV  (n_scf = 57, accepted)
ramp step   4: up U = 1.0000 eV  F+E_penalty+E_count = -89538.41773000 eV  (n_scf = 51, accepted)
ramp step   5: up U = 1.5000 eV  F+E_penalty+E_count = -89536.79711230 eV  (n_scf = 48, accepted)
ramp step   6: up U = 2.2500 eV  F+E_penalty+E_count = -89534.43286230 eV  (n_scf = 53, accepted)
ramp step   7: up U = 3.0000 eV  F+E_penalty+E_count = -89532.14176675 eV  (n_scf = 56, accepted)
ramp step   8: up U = 3.7500 eV  F+E_penalty+E_count = -89529.91998745 eV  (n_scf = 56, accepted)
ramp step   9: up U = 4.5000 eV  F+E_penalty+E_count = -89527.76560872 eV  (n_scf = 58, accepted)
ramp step  10: up U = 4.7600 eV  F+E_penalty+E_count = -89527.03429097 eV  (n_scf = 47, accepted)

The routes to the ground state at that U, polymorph S1. Each is named for its start, which the run is free to leave. The fillings tried have the nominal charge's count of electrons, or one within an electron of it. Where none of them beat the state that the search began with, an element's lowest filling is that state's
route                          E (eV)        gap (eV)  moments (μB)
lowest of all                  -89528.95748  2.703     F |m| 0.00 to 0.30 Co |m| 3.00 to 3.18
each element's lowest filling  -89528.22964  1.873     F |m| 0.00 to 0.31 Co |m| 3.02 to 3.21
Our code's search              -89528.95748  2.703     F |m| 0.00 to 0.30 Co |m| 3.00 to 3.18
U-ramping                      -89527.03429  1.173     F |m| 0.00 to 0.30 Co |m| 1.92 to 3.21

Unlike fillings after relaxation of the cell and atoms in r²SCAN+U+D4, polymorph S1. The spin orders are calculated on filling 1
state      atoms  volume (Å³ an atom)  space group  E (eV)        gap (eV)  moments (μB)
filling 1  52     13.273               P1           -89530.60407  2.056     F |m| 0.00 to 0.31 Co |m| 3.03 to 3.21
filling 2  52     13.272               P1           -89530.60406  2.054     F |m| 0.00 to 0.31 Co |m| 3.03 to 3.21
filling 3  52     12.444               P1           -89524.97264  0.589     F |m| 0.00 to 0.19 Co |m| 0.01 to 1.91

The same in HSE06+D4, polymorph S1
state      E (eV)        gap (eV)  moments (μB)
filling 1  -89397.34817  2.497     F |m| 0.00 to 0.33 Co |m| 0.01 to 3.21
filling 3  -89393.33232  2.16      F |m| 0.00 to 0.12 Co |m| 0.00 to 1.77

The primitive cell to which the supercells and wavevectors below refer, and its spins, polymorph S1
a =   5.3367  -0.0005   0.0168  (Å; length 5.337)
b =   0.0014   9.6059   0.0059  (Å; length 9.606)
c =   1.3279   2.3977  13.4689  (Å; length 13.745)
element  fractional position   moment (μB)
Co       0.9775 0.3670 0.3614  +3.21
Co       0.6307 0.6843 0.0891  +3.21
Co       0.7216 0.5654 0.5522  +3.03
Co       0.4797 0.6141 0.3504  +3.18
Co       0.1314 0.9360 0.0876  +3.21
Co       0.9789 0.8750 0.3494  +3.18
Co       0.6221 0.1820 0.0956  +3.20
Co       0.2235 0.8226 0.5500  +3.03
Co       0.4775 0.1169 0.3608  +3.21
Co       0.1219 0.4343 0.0959  +3.21

Collinear spin orders in r²SCAN+U, polymorph S1: the lowest 14 of 32, each against parallel spins in its own supercell (rows of the matrix on the primitive cell)
supercell    spins                 above parallel (meV a primitive cell)  gap (eV)
100/010/001  uuddduuudd            -733.801                               2.92
100/010/001  uuudduuddd            -676.286                               2.90
100/010/001  uddduududu            -609.324                               2.90
100/010/001  udduuddudu            -588.285                               2.89
100/010/001  uuuddduddd            -573.137                               2.86
100/010/001  ududuudddu            -550.134                               2.87
100/010/001  uddduuuudd            -547.531                               2.71
100/010/001  udduuduudd            -528.335                               2.69
100/010/001  uduuuddddu            -492.434                               2.88
101/010/002  uudduuuududdudddddud  -491.318                               2.67
100/010/001  uddduddddu            -456.347                               2.77
100/010/001  uuddudddud            -443.294                               2.57
100/010/001  uduuududdd            -433.628                               2.69
101/010/002  uuduududduddudddduud  -423.915                               2.63

The order that is called the lowest from here on, polymorph S1
uuddduuudd in 100/010/001

Heisenberg fit, E = −Σ J s·s′ over pairs of unit spins within 8.25 Å, polymorph S1: 32 orders, rms energy 431.835 meV, rms miss of an order that is left out 21.352 meV
pair   distance (Å)  pairs a cell  J (meV)         error (meV)
Co–Co  3.13–3.14     2             -9.353          1.648
Co–Co  3.55–3.66     24            -14.603         0.263
Co–Co  3.82–3.85     2             -3.222          1.622
Co–Co  4.63–4.82     11            -0.215          0.572
Co–Co  4.85–4.92     7             0.255           0.744
Co–Co  5.16–5.34     16            0.046           0.348
Co–Co  5.37–5.49     4             -1.305          0.823
Co–Co  5.60–5.70     6             -0.765          0.577
Co–Co  5.87–6.07     10            -0.447          0.378
Co–Co  6.09–6.09     2             not determined
Co–Co  6.33–6.33     2             not determined
Co–Co  6.59–6.78     10            not determined
Co–Co  6.84–6.89     2             not determined
Co–Co  7.14–7.33     18            not determined
Co–Co  7.40–7.59     9             not determined
Co–Co  7.61–7.78     37            not determined
Co–Co  7.82–7.90     6             not determined
Co–Co  8.21–8.22     2             not determined

Our DFT code, HSE06, polymorph S1, the lowest order, run in supercell 100/010/001
Crystal: 52 atoms, lattice volume = 690.177 Å³
Magnetization: 0.0000 μB (238.0000 up, 238.0000 down)
Absolute magnetization: 37.6759 μB (∫|ρ↑−ρ↓|, with the PAW one-centre terms)
E sigma→0 (E₀):  -89395.907815 eV

Our DFT code, HSE06, polymorph S1, a rival (uuudduuddd in 100/010/001), run in supercell 100/010/001
Crystal: 52 atoms, lattice volume = 690.177 Å³
Magnetization: 0.0000 μB (238.0000 up, 238.0000 down)
Absolute magnetization: 37.6844 μB (∫|ρ↑−ρ↓|, with the PAW one-centre terms)
E sigma→0 (E₀):  -89395.849588 eV

That rival above the lowest order, polymorph S1. It is the closest among the orders that fit one supercell with the lowest, kept their moments before the hybrid and differ from it in the fitted pairs' alignments. The hybrid's difference is rounded to a hundredth of a meV
functional  meV a primitive cell
r²SCAN+U    57.516
HSE06       58.230

Classical Monte Carlo on the fitted couplings, without anisotropy, polymorph S1. Those that aren't determined keep the damped fit's own values. The order parameter m is the root of the spins' share in their strongest wavevector, and the other columns are the largest cell's. χ is from the net moment's mean square with nothing subtracted, so in a cell with a net moment it grows with the cell
T (K)  m, 480 spins  m, 1280 spins  m, 2880 spins  C (k_B a spin)  χ (μB/T a spin)  net moment / saturation  wavevector
7.33   0.850         0.737          0.865          0.94            0.00282          0.002                    0 0 0.5
9.73   0.767         0.673          0.789          1.14            0.00267          0.002                    0 0 0.5
12     0.784         0.690          0.698          0.73            0.00285          0.002                    0 0 0.5
16     0.926         0.840          0.659          1.10            0.00293          0.002                    0 0 0
20     0.900         0.614          0.739          0.90            0.00285          0.003                    0 0 0.25
26.2   0.762         0.655          0.784          1.18            0.00295          0.003                    0 0 0.25
34.8   0.791         0.688          0.648          1.09            0.0031           0.004                    0 0 0
46.1   0.791         0.701          0.727          0.97            0.00312          0.004                    0 0 0.25
57     0.755         0.647          0.557          1.05            0.00293          0.005                    0 0 0.5
75.7   0.723         0.628          0.628          1.17            0.00325          0.006                    0 0 0.5
93.6   0.696         0.602          0.535          1.20            0.00308          0.006                    0 0 0.5
124    0.582         0.509          0.459          1.14            0.00343          0.008                    0 0 0.25
154    0.503         0.417          0.384          1.33            0.00349          0.008                    0 0 0
204    0.300         0.233          0.158          0.93            0.00387          0.010                    0 0 0.25
270    0.255         0.167          0.116          0.52            0.00339          0.011                    0 0 0.25
334    0.244         0.158          0.110          0.27            0.00322          0.012                    0 0.167 0.25

Peaks in that Monte Carlo, polymorph S1
spins  peak of m's variance (K)  maximum of smoothed C (K)  its height (k_B a spin)
480    44.31                     165                        1.66
1280   40.14                     177                        1.51
2880   24.29                     165                        1.38
peak of m's variance for 8 sets of couplings drawn from the fit's errors, each cooled through half as many temperatures, 480 spins (K): 36.75, 11.81, 70.83, 57.35, 22.61, 9.97, 54.6, 66.31
their standard deviation (K): 24.36
m at the lowest temperature (2 K), from the smallest cell to the largest: 0.805, 0.725, 0.954
the largest cell's strongest wavevector at the 21 temperatures below the peak: 0 0 0.5 at 13; 0 0 0.25 at 6; 0 0 0 at 2
its highest m there: 0.954
m stays large well above the peak of its variance, so that peak may lie below the temperature at which the order is lost
changes of that wavevector where m > 0.7: 11.21–17.13 K, [0.0, 0.0, 0.5] to [0.0, 0.0, 0.0]; 17.13–18.39 K, [0.0, 0.0, 0.0] to [0.0, 0.0, 0.5]; 18.39–20.0 K, [0.0, 0.0, 0.5] to [0.0, 0.0, 0.25]

The lowest order after its own relaxation in r²SCAN+U+D4, polymorph S1
state         atoms  volume (Å³ an atom)  space group  E (eV)        gap (eV)  moments (μB)
lowest order  52     13.324               P1           -89531.36847  2.986     F |m| 0.00 to 0.30 Co |m| 3.00 to 3.18


Our DFT code, the lowest of the runs with spin–orbit coupling, polymorph S1. Fully relativistic potentials give this energy a zero of its own.
  R²SCAN+U gives a shell that isn't half full too little orbital moment, in an f shell by several times, so its orbital and total
  moments here are unreliable
Magnetization: |M| = 0.0027 μB,  M = (-0.0000, -0.0027, +0.0001) μB
E sigma→0 (E₀):  -89511.766626 eV
--- Hubbard shell moments (per corrected site; Tr N in electrons; μ in μ_B) ---
  shell 0 (Co): Tr N=6.6059  μ_S=(-1.8160, +0.1218, +2.7860)  μ_L=(-0.0456, +0.0091, +0.0549)  μ=(-1.8616, +0.1310, +2.8408)
  shell 1 (Co): Tr N=6.6063  μ_S=(-1.8147, +0.1214, +2.7837)  μ_L=(-0.0422, -0.0014, +0.0544)  μ=(-1.8568, +0.1199, +2.8380)
  shell 2 (Co): Tr N=6.6791  μ_S=(+1.7796, -0.1191, -2.7306)  μ_L=(+0.0351, +0.0043, -0.0576)  μ=(+1.8148, -0.1148, -2.7881)
  shell 3 (Co): Tr N=6.6244  μ_S=(+1.8100, -0.1215, -2.7773)  μ_L=(+0.0397, -0.0029, -0.0622)  μ=(+1.8497, -0.1244, -2.8395)
  shell 4 (Co): Tr N=6.6065  μ_S=(+1.8146, -0.1220, -2.7836)  μ_L=(+0.0428, -0.0066, -0.0549)  μ=(+1.8575, -0.1287, -2.8385)
  (the other shells' lines are left out)



Our DFT code, high-frequency dielectric tensor by linear response in HSE06, polymorph S1, and the hybrid's share of exact exchange
  2.572    0.005   -0.046
  0.005    2.590   -0.002
 -0.046   -0.002    2.518
3 / trace = 3 / 7.680 = 0.391

On the structure relaxed in r2SCAN+EpsX+D4, polymorph S1 (52 atoms, P1, 13.07 Å³ an atom). The gaps are between the points of a coarse k-mesh, and so are upper limits
method and order                E (eV)        gap (eV)  net moment (μB)  moments (μB)
r2SCAN+EpsX+D4, lowest order    -89491.54058  7.506     0.0              F |m| 0.00 to 0.28 Co |m| 3.13 to 3.32
r2SCAN+EpsX+D4, parallel spins  -89490.96931  6.668     40.0             F |m| 0.00 to 0.28 Co |m| 3.14 to 3.34
HSE06+D4, lowest order          -89400.40042  3.503     0.0              F |m| 0.00 to 0.32 Co |m| 2.98 to 3.17

The lowest order's own cell after that relaxation, and its moments over 0.3 μB, polymorph S1
a =   5.2830  -0.0003   0.0287  (Å; length 5.283)
b =   0.0018   9.5944   0.0055  (Å; length 9.594)
c =   1.3446   2.3945  13.4177  (Å; length 13.696)
element  fractional position   moment (μB)
Co       0.9788 0.3679 0.3610  +3.32
Co       0.6279 0.6852 0.0889  +3.31
Co       0.7257 0.5632 0.5522  -3.13
Co       0.4844 0.6164 0.3496  -3.31
Co       0.1287 0.9359 0.0877  -3.31
Co       0.9837 0.8734 0.3489  +3.31
Co       0.6188 0.1824 0.0960  +3.31
Co       0.2274 0.8242 0.5502  +3.13
Co       0.4788 0.1162 0.3608  -3.32
Co       0.1186 0.4343 0.0958  -3.31

Starting structure, polymorph S50, as r²SCAN+rVV10 relaxed it
atoms  volume (Å³ an atom)
26     12.868

Our DFT code, linear response in r²SCAN+U, polymorph S50, in a first state, with U in = Co 4.0 eV, cell repeated 2×1×1
Crystal: 52 atoms, lattice volume = 669.152 Å³
Co (atom 21 and its equivalents): n₀ = 6.6144, χ₀ = -0.1642 eV⁻¹, χ = -0.0934 eV⁻¹, U = 4.615 eV
Co (atom 22 and its equivalents): n₀ = 6.6137, χ₀ = -0.1627 eV⁻¹, χ = -0.0929 eV⁻¹, U = 4.612 eV
Co (atom 23 and its equivalents): n₀ = 6.7445, χ₀ = -0.1942 eV⁻¹, χ = -0.0999 eV⁻¹, U = 4.856 eV
Co (atom 24 and its equivalents): n₀ = 6.6179, χ₀ = -0.1642 eV⁻¹, χ = -0.0935 eV⁻¹, U = 4.600 eV
Co (atom 25 and its equivalents): n₀ = 6.6137, χ₀ = -0.1636 eV⁻¹, χ = -0.0932 eV⁻¹, U = 4.618 eV

Our DFT code, linear response in r²SCAN+U, polymorph S50, in the lowest state of the search below, with U in = Co 4.66 eV, cell repeated 2×1×1
Crystal: 52 atoms, lattice volume = 669.152 Å³
Co (atom 21 and its equivalents): n₀ = 6.5946, χ₀ = -0.1559 eV⁻¹, χ = -0.0912 eV⁻¹, U = 4.553 eV
Co (atom 22 and its equivalents): n₀ = 6.5942, χ₀ = -0.1548 eV⁻¹, χ = -0.0908 eV⁻¹, U = 4.558 eV
Co (atom 23 and its equivalents): n₀ = 6.7256, χ₀ = -0.1875 eV⁻¹, χ = -0.0983 eV⁻¹, U = 4.837 eV
Co (atom 24 and its equivalents): n₀ = 6.5984, χ₀ = -0.1561 eV⁻¹, χ = -0.0914 eV⁻¹, U = 4.540 eV
Co (atom 25 and its equivalents): n₀ = 6.5943, χ₀ = -0.1557 eV⁻¹, χ = -0.0910 eV⁻¹, U = 4.562 eV

U by element, polymorph S50. The U used comes from the state before the last search, as the mean over that element's sites, and the last column is how far it moves when recalculated in that search's lowest state
element  U used (eV)  from             change (eV)
Co       4.66         linear response  -0.05

Occupation-matrix control in r²SCAN+U, polymorph S50, Co with 6 electrons: 9 of 9 starts converged (the shell has 5 high-spin fillings), and the lowest 9 are listed
start                         above lowest (eV an ion)  gap (eV)  moments (μB)
↑ z2 xz yz x2-y2 xy, ↓ xy     0.0000                    2.11      F |m| 0.00 to 0.23 Co |m| 2.95 to 3.23
↑ z2 xz yz x2-y2 xy, ↓ yz     0.0000                    2.11      F |m| 0.00 to 0.23 Co |m| 2.95 to 3.23
↑ z2 xz yz x2-y2 xy, ↓ xz     0.0000                    2.11      F |m| 0.00 to 0.23 Co |m| 2.95 to 3.23
↑ z2 xz yz x2-y2 xy, ↓ x2-y2  0.0000                    2.11      F |m| 0.00 to 0.23 Co |m| 2.95 to 3.23
↑ z2 xz yz x2-y2 xy, ↓ z2     0.0000                    2.11      F |m| 0.00 to 0.23 Co |m| 2.96 to 3.23
↑ xz yz x2-y2 xy, ↓ xz xy     0.7030                    0.65      Co |m| 1.77 to 1.97
↑ xz yz x2-y2 xy, ↓ yz xy     0.7057                    0.63      Co |m| 1.76 to 1.98
↑ yz x2-y2 xy, ↓ yz x2-y2 xy  0.7457                    0.93      Co |m| 0.00 to 1.85
↑ xz yz xy, ↓ xz yz xy        1.2669                    1.29      Co |m| 0.00 to 0.00

The routes to the ground state at that U, polymorph S50. Each is named for its start, which the run is free to leave. The fillings tried have the nominal charge's count of electrons, or one within an electron of it. Where none of them beat the state that the search began with, an element's lowest filling is that state's
route                          E (eV)         gap (eV)  moments (μB)
lowest of all                  -44764.11812   2.685     F |m| 0.00 to 0.23 Co -3.18,-3.18,+2.95,+3.19,+3.19
each element's lowest filling  -44763.75689   2.11      F |m| 0.00 to 0.23 Co +3.22,+3.21,+2.95,+3.23,+3.22
Our code's search              -44764.11812   2.685     F |m| 0.00 to 0.23 Co -3.18,-3.18,+2.95,+3.19,+3.19
U-ramping                      not converged            none

Unlike fillings after relaxation of the cell and atoms in r²SCAN+U+D4, polymorph S50. The spin orders are calculated on filling 1
state      atoms  volume (Å³ an atom)  space group  E (eV)        gap (eV)  moments (μB)
filling 1  26     13.255               P1           -44764.95016  2.125     F |m| 0.00 to 0.24 Co +3.22,+3.21,+2.96,+3.22,+3.21
filling 2  26     12.52                P1           -44761.82889  0.191     Co +1.91,+1.91,+1.80,+1.89,+1.90

The same in HSE06+D4, polymorph S50
state      E (eV)        gap (eV)  moments (μB)
filling 1  -44699.55926  2.853     F |m| 0.00 to 0.25 Co +3.23,+3.22,+2.96,+3.23,+3.22
filling 2  -44696.10514  1.525     Co +1.77,+1.77,+1.66,+1.76,+1.76

The primitive cell to which the supercells and wavevectors below refer, and its spins, polymorph S50
a =   4.9987  -0.0058   0.0165  (Å; length 4.999)
b =   0.0723   5.2066  -0.0812  (Å; length 5.208)
c =  -2.4725   1.8442  13.2046  (Å; length 13.560)
element  fractional position   moment (μB)
Co       0.3689 0.1367 0.6280  +3.22
Co       0.9928 0.4742 0.9015  +3.21
Co       0.0429 0.5236 0.3964  +2.96
Co       0.8673 0.6376 0.6287  +3.22
Co       0.4947 0.9780 0.9008  +3.21

Collinear spin orders in r²SCAN+U, polymorph S50: the lowest 14 of 41, each against parallel spins in its own supercell (rows of the matrix on the primitive cell)
supercell    spins       above parallel (meV a primitive cell)  gap (eV)
100/010/002  uuddddduuu  -389.211                               2.81
100/010/001  uuddd       -389.189                               2.81
100/010/001  uuudd       -378.743                               2.80
100/010/001  udddu       -322.007                               2.77
100/010/001  ududu       -311.461                               2.77
101/011/002  uuddudduud  -288.413                               2.60
100/020/001  udduuduudd  -276.747                               2.67
101/010/002  uuddddduuu  -276.501                               2.68
100/020/001  uuddudduud  -251.468                               2.62
101/010/002  uddudduudu  -247.999                               2.60
100/020/001  uuduuddudd  -242.024                               2.66
100/020/001  uddudduudu  -240.562                               2.67
101/011/002  udduuduudd  -238.642                               2.53
101/010/002  uduudduddu  -237.829                               2.60

The order that is called the lowest from here on, polymorph S50
uuddddduuu in 100/010/002

Heisenberg fit, E = −Σ J s·s′ over pairs of unit spins within 7.0 Å, polymorph S50: 41 orders, rms energy 231.981 meV, rms miss of an order that is left out 7.694 meV
pair   distance (Å)  pairs a cell  J (meV)         error (meV)
Co–Co  3.53–3.58     2             -13.330         0.609
Co–Co  3.58–3.63     6             -17.909         0.287
Co–Co  3.63–3.65     4             -18.256         0.338
Co–Co  4.81–4.83     2             -0.319          0.608
Co–Co  4.91–4.93     4             -0.128          0.336
Co–Co  5.00–5.00     5             -0.053          0.180
Co–Co  5.21–5.21     5             -0.147          0.177
Co–Co  5.27–5.29     3             -0.145          0.480
Co–Co  5.34–5.37     2             -0.240          0.537
Co–Co  5.44–5.44     1             0.252           0.816
Co–Co  6.01–6.03     2             0.363           0.671
Co–Co  6.11–6.14     3             -0.339          0.570
Co–Co  6.22–6.22     2             -0.135          0.651
Co–Co  6.29–6.29     1             not determined
Co–Co  6.65–6.67     2             not determined
Co–Co  6.71–6.71     1             not determined
Co–Co  6.87–6.91     2             not determined
Co–Co  6.97–6.97     1             not determined




Classical Monte Carlo on the fitted couplings, without anisotropy, polymorph S50. Those that aren't determined keep the damped fit's own values. The order parameter m is the root of the spins' share in their strongest wavevector, and the other columns are the largest cell's. χ is from the net moment's mean square with nothing subtracted, so in a cell with a net moment it grows with the cell
T (K)  m, 360 spins  m, 1280 spins  m, 2880 spins  C (k_B a spin)  χ (μB/T a spin)  net moment / saturation  wavevector
29.4   0.767         0.625          0.673          0.94            0.788            0.060                    0 0 0
39     0.762         0.625          0.734          1.02            0.506            0.055                    0 0 0
50     0.720         0.624          0.609          0.75            0.135            0.031                    0 0 0.25
64     0.752         0.663          0.548          0.79            0.0397           0.019                    0 0 0.25
79.2   0.667         0.595          0.673          0.99            0.017            0.013                    0 0 0.25
105    0.622         0.546          0.520          0.98            0.0178           0.016                    0 0 0
140    0.566         0.512          0.467          0.93            0.0068           0.011                    0 0 0.25
172    0.510         0.435          0.402          1.22            0.00499          0.011                    0 0 0.25
229    0.318         0.220          0.153          1.09            0.004            0.011                    0 0 0.25
300    0.238         0.147          0.105          0.48            0.00377          0.012                    0 0 0.25
376    0.223         0.130          0.091          0.30            0.00342          0.013                    0.083 0 0.5

Peaks in that Monte Carlo, polymorph S50
spins  peak of m's variance (K)  maximum of smoothed C (K)  its height (k_B a spin)
360    26.02                     199                        1.35
1280   100.93                    199                        1.48
2880   96.97                     199                        1.48
peak of m's variance for 8 sets of couplings drawn from the fit's errors, each cooled through half as many temperatures, 360 spins (K): 19.88, 88.55, 64.07, 43.36, 42.72, 48.78, 61.05, 61.69
their standard deviation (K): 20.13
m at the lowest temperature (2 K), from the smallest cell to the largest: 0.942, 0.939, 0.920
the largest cell's strongest wavevector at the 41 temperatures below the peak: 0 0 0 at 32; 0 0 0.25 at 9
its highest m there: 0.920

The lowest order after its own relaxation in r²SCAN+U+D4, polymorph S50. A supercell has its own k-mesh, so this energy doesn't compare with the primitive cell's
state         atoms  volume (Å³ an atom)  space group  E (eV)        gap (eV)  moments (μB)
lowest order  52     13.249               P1           -89530.75027  2.674     F |m| 0.00 to 0.23 Co |m| 2.96 to 3.18



Our DFT code, the lowest of the runs with spin–orbit coupling, polymorph S50. Fully relativistic potentials give this energy a zero of its own.
  R²SCAN+U gives a shell that isn't half full too little orbital moment, in an f shell by several times, so its orbital and total
  moments here are unreliable
Magnetization: |M| = 0.0000 μB,  M = (+0.0000, -0.0000, +0.0000) μB
E sigma→0 (E₀):  -89511.167204 eV
--- Hubbard shell moments (per corrected site; Tr N in electrons; μ in μ_B) ---
  shell 0 (Co): Tr N=6.6081  μ_S=(+2.3483, +2.3486, -0.0002)  μ_L=(+0.0456, +0.0473, -0.0042)  μ=(+2.3939, +2.3959, -0.0044)
  shell 1 (Co): Tr N=6.6055  μ_S=(+2.3496, +2.3498, -0.0001)  μ_L=(+0.0486, +0.0491, -0.0058)  μ=(+2.3982, +2.3989, -0.0059)
  shell 2 (Co): Tr N=6.7229  μ_S=(-2.2697, -2.2696, -0.0002)  μ_L=(-0.0630, -0.0542, -0.0090)  μ=(-2.3327, -2.3238, -0.0092)
  shell 3 (Co): Tr N=6.6054  μ_S=(-2.3516, -2.3513, +0.0001)  μ_L=(-0.0539, -0.0488, +0.0075)  μ=(-2.4055, -2.4001, +0.0076)
  shell 4 (Co): Tr N=6.6054  μ_S=(-2.3503, -2.3498, +0.0000)  μ_L=(-0.0497, -0.0451, -0.0010)  μ=(-2.4000, -2.3949, -0.0010)
  (the other shells' lines are left out)

Our DFT code, high-frequency dielectric tensor by linear response in HSE06, polymorph S50, and the hybrid's share of exact exchange
  2.621    0.032    0.011
  0.032    2.584   -0.008
  0.011   -0.008    2.498
3 / trace = 3 / 7.704 = 0.389
Our DFT code warned that the k-mesh looks too coarse for this response.


The lowest order's own cell after that relaxation, and its moments over 0.3 μB, polymorph S50
a =   5.1024   0.0213   0.0450  (Å; length 5.103)
b =   0.1001   5.1638   0.0074  (Å; length 5.165)
c =   0.1329  -1.0776  26.0761  (Å; length 26.099)
element  fractional position   moment (μB)
Co       0.0627 0.4398 0.3118  +3.31
Co       0.5344 0.9334 0.4531  +3.31
Co       0.8524 0.7090 0.1931  -3.10
Co       0.5614 0.9410 0.3121  -3.32
Co       0.0356 0.4348 0.4527  -3.32
Co       0.5627 0.9398 0.8118  -3.31
Co       0.0344 0.4334 0.9531  -3.31
Co       0.3524 0.2090 0.6931  +3.10
Co       0.0614 0.4410 0.8121  +3.32
Co       0.5356 0.9348 0.9527  +3.32

Starting structure, polymorph S80, as r²SCAN+rVV10 relaxed it
atoms  volume (Å³ an atom)
52     12.517

Our DFT code, linear response in r²SCAN+U, polymorph S80, in a first state, with U in = Co 4.0 eV, cell repeated 1×1×1
Crystal: 52 atoms, lattice volume = 650.899 Å³
Co (atom 42 and its equivalents): n₀ = 6.7367, χ₀ = -0.1996 eV⁻¹, χ = -0.0995 eV⁻¹, U = 5.039 eV
Co (atom 43 and its equivalents): n₀ = 6.6193, χ₀ = -0.1628 eV⁻¹, χ = -0.0928 eV⁻¹, U = 4.637 eV
Co (atom 44 and its equivalents): n₀ = 6.6208, χ₀ = -0.1630 eV⁻¹, χ = -0.0930 eV⁻¹, U = 4.617 eV
Co (atom 45 and its equivalents): n₀ = 6.6244, χ₀ = -0.1622 eV⁻¹, χ = -0.0923 eV⁻¹, U = 4.672 eV
Co (atom 46 and its equivalents): n₀ = 6.6192, χ₀ = -0.1636 eV⁻¹, χ = -0.0928 eV⁻¹, U = 4.660 eV
Co (atom 47 and its equivalents): n₀ = 6.6209, χ₀ = -0.1647 eV⁻¹, χ = -0.0935 eV⁻¹, U = 4.625 eV
Co (atom 48 and its equivalents): n₀ = 6.6195, χ₀ = -0.1633 eV⁻¹, χ = -0.0930 eV⁻¹, U = 4.625 eV
Co (atom 49 and its equivalents): n₀ = 6.7410, χ₀ = -0.2018 eV⁻¹, χ = -0.0996 eV⁻¹, U = 5.084 eV
(the other sites' lines are left out, though they count in each element's mean)

Our DFT code, linear response in r²SCAN+U, polymorph S80, in the lowest state of the search below, with U in = Co 4.73 eV, cell repeated 1×1×1
Crystal: 52 atoms, lattice volume = 650.899 Å³
Co (atom 42 and its equivalents): n₀ = 6.7156, χ₀ = -0.1912 eV⁻¹, χ = -0.0977 eV⁻¹, U = 5.009 eV
Co (atom 43 and its equivalents): n₀ = 6.5979, χ₀ = -0.1540 eV⁻¹, χ = -0.0903 eV⁻¹, U = 4.579 eV
Co (atom 44 and its equivalents): n₀ = 6.5991, χ₀ = -0.1541 eV⁻¹, χ = -0.0905 eV⁻¹, U = 4.559 eV
Co (atom 45 and its equivalents): n₀ = 6.6032, χ₀ = -0.1534 eV⁻¹, χ = -0.0898 eV⁻¹, U = 4.612 eV
Co (atom 46 and its equivalents): n₀ = 6.5979, χ₀ = -0.1548 eV⁻¹, χ = -0.0904 eV⁻¹, U = 4.603 eV
Co (atom 47 and its equivalents): n₀ = 6.5990, χ₀ = -0.1557 eV⁻¹, χ = -0.0910 eV⁻¹, U = 4.564 eV
Co (atom 48 and its equivalents): n₀ = 6.5980, χ₀ = -0.1545 eV⁻¹, χ = -0.0906 eV⁻¹, U = 4.566 eV
Co (atom 49 and its equivalents): n₀ = 6.7199, χ₀ = -0.1927 eV⁻¹, χ = -0.0977 eV⁻¹, U = 5.047 eV
(the other sites' lines are left out, though they count in each element's mean)

U by element, polymorph S80. The U used comes from the state before the last search, as the mean over that element's sites, and the last column is how far it moves when recalculated in that search's lowest state
element  U used (eV)  from             change (eV)
Co       4.73         linear response  -0.05

Occupation-matrix control in r²SCAN+U, polymorph S80, Co with 6 electrons: 9 of 9 starts converged (the shell has 5 high-spin fillings), and the lowest 9 are listed
start                         above lowest (eV an ion)  gap (eV)  moments (μB)
↑ z2 xz yz x2-y2 xy, ↓ yz     0.0000                    1.82      F |m| 0.00 to 0.23 Co |m| 2.98 to 3.20
↑ z2 xz yz x2-y2 xy, ↓ xz     0.0000                    1.82      F |m| 0.00 to 0.23 Co |m| 2.98 to 3.20
↑ z2 xz yz x2-y2 xy, ↓ x2-y2  0.0000                    1.82      F |m| 0.00 to 0.23 Co |m| 2.98 to 3.20
↑ z2 xz yz x2-y2 xy, ↓ z2     0.0000                    1.82      F |m| 0.00 to 0.23 Co |m| 2.98 to 3.20
↑ z2 xz yz x2-y2 xy, ↓ xy     0.0001                    1.82      F |m| 0.00 to 0.23 Co |m| 2.98 to 3.20
↑ xz yz x2-y2 xy, ↓ yz xy     0.6569                    0.05      Co |m| 1.81 to 1.95
↑ xz yz x2-y2 xy, ↓ xz xy     0.6579                    0.06      Co |m| 1.81 to 1.96
↑ yz x2-y2 xy, ↓ yz x2-y2 xy  0.7570                    0.45      Co |m| 0.01 to 1.92
↑ xz yz xy, ↓ xz yz xy        1.2166                    0.77      Co |m| 0.00 to 0.00

Our DFT code, U-ramping in r²SCAN+U, polymorph S80 (some columns)
ramp step   1: up U = 0.0000 eV  F+E_penalty+E_count = -89541.90100503 eV  (n_scf = 59, accepted)
ramp step   2: up U = 0.2500 eV  F+E_penalty+E_count = -89541.04457101 eV  (n_scf = 25, accepted)
ramp step   3: up U = 0.5000 eV  F+E_penalty+E_count = -89540.20319317 eV  (n_scf = 25, accepted)
ramp step   4: up U = 1.0000 eV  F+E_penalty+E_count = -89538.55748820 eV  (n_scf = 30, accepted)
ramp step   5: up U = 1.5000 eV  F+E_penalty+E_count = -89536.95336302 eV  (n_scf = 30, accepted)
ramp step   6: up U = 2.2500 eV  F+E_penalty+E_count = -89534.61422331 eV  (n_scf = 34, accepted)
ramp step   7: up U = 3.0000 eV  F+E_penalty+E_count = -89532.34806449 eV  (n_scf = 36, accepted)
ramp step   8: up U = 3.7500 eV  F+E_penalty+E_count = -89530.15048948 eV  (n_scf = 38, accepted)
ramp step   9: up U = 4.5000 eV  F+E_penalty+E_count = -89528.01905713 eV  (n_scf = 40, accepted)
ramp step  10: up U = 4.7300 eV  F+E_penalty+E_count = -89527.37841319 eV  (n_scf = 33, accepted)

The routes to the ground state at that U, polymorph S80. Each is named for its start, which the run is free to leave. The fillings tried have the nominal charge's count of electrons, or one within an electron of it. Where none of them beat the state that the search began with, an element's lowest filling is that state's
route                          E (eV)        gap (eV)  moments (μB)
lowest of all                  -89528.10261  1.9       F |m| 0.00 to 0.23 Co |m| 2.97 to 3.17
each element's lowest filling  -89527.37841  1.824     F |m| 0.00 to 0.23 Co |m| 2.98 to 3.20
Our code's search              -89528.10261  1.9       F |m| 0.00 to 0.23 Co |m| 2.97 to 3.17
U-ramping                      -89527.37841  1.824     F |m| 0.00 to 0.23 Co |m| 2.98 to 3.20
